# More states and competing phases in DFT: SrNb5Pt3

DFT here is VASP in r²SCAN+rVV10.

SrPt, as DFT relaxed it:
P63/mmc; a 4.826, b 4.826, c 5.384, α 90.0, β 90.0, γ 120.0
Sr 2c 0.667 0.333 0.750
Pt 2a 0.000 0.000 0.500
Sr has 12 neighbours at 3.09–3.87 Å; Pt has 8 neighbours at 2.69–3.09 Å. Neighbours are counted within a cut-off that scales with the two atoms' radii, so others at like distances can be left out.

The relaxation of SrPt on the coarser k-mesh, printed by the script:
step   energy/eV  volume/Å³  force/(eV/Å)  pressure/GPa  cycles
   1  -144.72866    111.124             0        -1.806      11
   2  -144.74055    108.916             0        -0.613      18
   3  -144.76123    108.403             0         0.244      11
   4  -144.76276    108.655             0        -0.063      12
   5  -144.76272    108.617             0        -0.025      14

VASP's OSZICAR for SrPt, on the final 8×8×6 k-mesh:
       N       E                     dE             d eps       ncg     rms          rms(c)
DAV:   1    -0.144791557877E+03   -0.14479E+03   -0.18775E+00  3872   0.654E+00    0.269E+01
DAV:   2    -0.144676462856E+03    0.11510E+00   -0.87107E-01  4672   0.311E+00    0.126E+01
DAV:   3    -0.144684843074E+03   -0.83802E-02   -0.22465E-01  4768   0.189E+00    0.379E+00
DAV:   4    -0.144670704032E+03    0.14139E-01   -0.75617E-02  4576   0.878E-01    0.564E-01
DAV:   5    -0.144671053709E+03   -0.34968E-03   -0.21147E-03  4352   0.204E-01    0.510E-01
DAV:   6    -0.144671071594E+03   -0.17885E-04   -0.12866E-04  5264   0.591E-02    0.292E-01
DAV:   7    -0.144671080451E+03   -0.88575E-05   -0.80767E-06  4704   0.137E-02    0.178E-01
DAV:   8    -0.144671090498E+03   -0.10046E-04   -0.24749E-06  4544   0.782E-03    0.160E-02
DAV:   9    -0.144671091384E+03   -0.88613E-06   -0.13871E-07  2720   0.191E-03
   1 F= -.14467109E+03 E0= -.14466879E+03  d E =-.460732E-02

SrPt2, as DFT relaxed it:
Fd-3m (origin choice 1); a 7.784, b 7.784, c 7.784, α 90.0, β 90.0, γ 90.0
Sr 8b 0.250 0.750 0.250
Pt 16c 0.875 0.875 0.125
Sr has 16 neighbours at 3.23–3.37 Å; Pt has 12 neighbours at 2.75–3.23 Å.

The relaxation of SrPt2 on the coarser k-mesh, printed by the script:
step   energy/eV  volume/Å³  force/(eV/Å)  pressure/GPa  cycles
   1  -248.97513    119.687             0        -1.985       9
   2  -248.98666     117.76             0         0.187      15
   3  -248.98632    117.923             0        -0.012      13

VASP's OSZICAR for SrPt2, on the final 8×8×8 k-mesh:
       N       E                     dE             d eps       ncg     rms          rms(c)
DAV:   1    -0.249069093513E+03   -0.24907E+03   -0.20983E+00  3824   0.823E+00    0.261E+01
DAV:   2    -0.248960474728E+03    0.10862E+00   -0.47695E-01  4416   0.291E+00    0.124E+01
DAV:   3    -0.248964871026E+03   -0.43963E-02   -0.85589E-02  4432   0.154E+00    0.342E+00
DAV:   4    -0.248958117634E+03    0.67534E-02   -0.18352E-02  4368   0.570E-01    0.547E-01
DAV:   5    -0.248958346782E+03   -0.22915E-03   -0.61288E-04  4048   0.124E-01    0.304E-01
DAV:   6    -0.248958325886E+03    0.20896E-04   -0.12751E-04  4272   0.624E-02    0.157E-01
DAV:   7    -0.248958333961E+03   -0.80746E-05   -0.67892E-06  3888   0.142E-02    0.896E-02
DAV:   8    -0.248958342925E+03   -0.89648E-05   -0.11506E-06  2976   0.737E-03    0.127E-02
DAV:   9    -0.248958342714E+03    0.21181E-06   -0.19053E-07  2496   0.216E-03
   1 F= -.24895834E+03 E0= -.24894475E+03  d E =-.271821E-01

Sr2Pt3, as DFT relaxed it:
Cmce; a 5.491, b 10.017, c 8.303, α 90.0, β 90.0, γ 90.0
Sr 8f 0.500 0.343 0.093
Pt 4b 0.500 0.000 0.000
Pt 8e 0.250 0.093 0.250
Sr has 14 neighbours at 3.14–3.78 Å; Pt has 10 or 12 neighbours at 2.66–3.72 Å.

The relaxation of Sr2Pt3 on the coarser k-mesh, printed by the script:
step   energy/eV  volume/Å³  force/(eV/Å)  pressure/GPa  cycles
   1  -393.68553     231.82        0.0765        -1.485      10
   2  -393.70719    228.057        0.0044         0.125      17
   3  -393.70734    228.344        0.0008        -0.033      18

VASP's OSZICAR for Sr2Pt3, on the final 7×7×4 k-mesh:
       N       E                     dE             d eps       ncg     rms          rms(c)
DAV:   1    -0.393940514116E+03   -0.39394E+03   -0.45672E+00  8934   0.960E+00    0.393E+01
DAV:   2    -0.393718289449E+03    0.22222E+00   -0.12403E+00  9448   0.392E+00    0.163E+01
DAV:   3    -0.393724406446E+03   -0.61170E-02   -0.21189E-01  9351   0.223E+00    0.643E+00
DAV:   4    -0.393712025726E+03    0.12381E-01   -0.50247E-02 10328   0.120E+00    0.749E-01
DAV:   5    -0.393712186650E+03   -0.16092E-03   -0.43434E-03  9047   0.411E-01    0.873E-01
DAV:   6    -0.393712185468E+03    0.11819E-05   -0.53367E-04  9872   0.109E-01    0.290E-01
DAV:   7    -0.393712146017E+03    0.39451E-04   -0.92782E-05  9646   0.598E-02    0.930E-02
DAV:   8    -0.393712158980E+03   -0.12963E-04   -0.10153E-04 10176   0.475E-02    0.107E-01
DAV:   9    -0.393712153321E+03    0.56591E-05   -0.65289E-06  6567   0.125E-02    0.399E-02
DAV:  10    -0.393712148682E+03    0.46392E-05   -0.59952E-06  5866   0.116E-02    0.152E-02
DAV:  11    -0.393712148127E+03    0.55464E-06   -0.93221E-07  4719   0.535E-03
   1 F= -.39371215E+03 E0= -.39370367E+03  d E =-.169659E-01

Sr7Pt3, as DFT relaxed it:
Pnma; a 7.934, b 24.264, c 7.136, α 90.0, β 90.0, γ 90.0
Sr 8d 0.457 0.382 0.657
Sr 8d 0.334 0.477 0.178
Sr 4c 0.177 0.250 0.649
Sr 8d 0.320 0.174 0.187
Pt 8d 0.124 0.405 0.463
Pt 4c 0.979 0.750 0.966
Sr has 12 to 14 neighbours at 3.01–4.40 Å; Pt has 7 or 8 neighbours at 3.01–3.52 Å.

The relaxation of Sr7Pt3 on the coarser k-mesh, printed by the script:
step    energy/eV  volume/Å³  force/(eV/Å)  pressure/GPa  cycles
   1  -1185.59965   1390.144        0.0902        -0.433      12
   2  -1185.61585    1362.52         0.092         0.167      20
   3   -1185.6472   1371.637        0.0053         0.073      15
   4  -1185.64631   1375.861        0.0055        -0.093      18
   5  -1185.64678   1373.738        0.0012        -0.059      17

VASP's OSZICAR for Sr7Pt3, on the final 5×4×2 k-mesh:
       N       E                     dE             d eps       ncg     rms          rms(c)
DAV:   1    -0.118584643842E+04   -0.11858E+04   -0.15185E+01 10944   0.108E+01    0.100E+02
DAV:   2    -0.118574314727E+04    0.10329E+00   -0.94205E-01 13184   0.243E+00    0.572E+01
DAV:   3    -0.118575414935E+04   -0.11002E-01   -0.42375E-01 11816   0.146E+00    0.456E+00
DAV:   4    -0.118574548213E+04    0.86672E-02   -0.73824E-02 11816   0.639E-01    0.386E+00
DAV:   5    -0.118574644524E+04   -0.96310E-03   -0.10164E-02 11600   0.258E-01    0.198E+00
DAV:   6    -0.118574667117E+04   -0.22594E-03   -0.99541E-04 12568   0.637E-02    0.103E+00
DAV:   7    -0.118574676781E+04   -0.96633E-04   -0.14383E-04 11024   0.254E-02    0.579E-01
DAV:   8    -0.118574684122E+04   -0.73417E-04   -0.11154E-04 10448   0.241E-02    0.385E-02
DAV:   9    -0.118574682795E+04    0.13269E-04   -0.84773E-06  6200   0.721E-03    0.139E-01
DAV:  10    -0.118574684718E+04   -0.19223E-04   -0.40040E-06  6024   0.557E-03    0.824E-02
DAV:  11    -0.118574685070E+04   -0.35221E-05   -0.20180E-06  5944   0.382E-03
   1 F= -.11857469E+04 E0= -.11856923E+04  d E =-.109104E+00

Sr2Pt, as DFT relaxed it:
Fm-3m; a 7.301, b 7.301, c 7.301, α 90.0, β 90.0, γ 90.0
Sr 8c 0.250 0.250 0.750
Pt 4a 0.000 0.000 0.000
Sr has 10 neighbours at 3.16–3.65 Å; Pt has 8 neighbours at 3.16 Å.

The relaxation of Sr2Pt on the coarser k-mesh, printed by the script:
step  energy/eV  volume/Å³  force/(eV/Å)  pressure/GPa  cycles
   1  -92.24255      99.26             0        -0.711       9
   2  -92.24648     97.288             0          0.07      13

VASP's OSZICAR for Sr2Pt, on the final 8×8×8 k-mesh:
       N       E                     dE             d eps       ncg     rms          rms(c)
DAV:   1    -0.922394808947E+02   -0.92239E+02   -0.10754E+00  1856   0.693E+00    0.265E+01
DAV:   2    -0.922232992889E+02    0.16182E-01   -0.10940E-01  2560   0.159E+00    0.145E+01
DAV:   3    -0.922288002231E+02   -0.55009E-02   -0.78433E-02  2016   0.154E+00    0.789E-01
DAV:   4    -0.922220947244E+02    0.67055E-02   -0.31102E-02  2048   0.754E-01    0.362E-01
DAV:   5    -0.922222183749E+02   -0.12365E-03   -0.11584E-03  2192   0.191E-01    0.629E-01
DAV:   6    -0.922222426941E+02   -0.24319E-04   -0.10988E-04  2256   0.667E-02    0.162E-01
DAV:   7    -0.922222483118E+02   -0.56177E-05   -0.65713E-06  2608   0.146E-02    0.150E-01
DAV:   8    -0.922222517708E+02   -0.34590E-05   -0.31699E-06  2096   0.118E-02    0.102E-02
DAV:   9    -0.922222519114E+02   -0.14059E-06   -0.17445E-07  1568   0.252E-03
   1 F= -.92222252E+02 E0= -.92221358E+02  d E =-.178772E-02

Sr5Pt3, as DFT relaxed it:
P63/mcm; a 8.881, b 8.881, c 6.891, α 90.0, β 90.0, γ 120.0
Sr 4d 0.333 0.667 0.500
Sr 6g 0.737 0.000 0.250
Pt 6g 0.390 0.000 0.250
Sr has 14 or 15 neighbours at 3.06–4.16 Å; Pt has 9 neighbours at 3.06–3.62 Å.

The relaxation of Sr5Pt3 on the coarser k-mesh, printed by the script:
step   energy/eV  volume/Å³  force/(eV/Å)  pressure/GPa  cycles
   1  -513.13852    478.547        0.0399        -0.672      11
   2  -513.15428    469.031        0.0344         0.107      15
   3  -513.15643    470.671        0.0013        -0.018      15

VASP's OSZICAR for Sr5Pt3, on the final 5×5×5 k-mesh:
       N       E                     dE             d eps       ncg     rms          rms(c)
DAV:   1    -0.513324166016E+03   -0.51332E+03   -0.56440E+00  3918   0.100E+01    0.609E+01
DAV:   2    -0.513301960153E+03    0.22206E-01   -0.24003E-01  4296   0.158E+00    0.323E+01
DAV:   3    -0.513299267142E+03    0.26930E-02   -0.94124E-02  4256   0.114E+00    0.396E+00
DAV:   4    -0.513300388101E+03   -0.11210E-02   -0.42925E-03  4656   0.222E-01    0.189E+00
DAV:   5    -0.513300681405E+03   -0.29330E-03   -0.17825E-03  4246   0.170E-01    0.604E-01
DAV:   6    -0.513300692019E+03   -0.10615E-04   -0.16282E-04  4344   0.391E-02    0.491E-01
DAV:   7    -0.513300738950E+03   -0.46930E-04   -0.15014E-05  2976   0.163E-02    0.242E-01
DAV:   8    -0.513300762174E+03   -0.23224E-04   -0.63538E-06  2560   0.104E-02    0.207E-02
DAV:   9    -0.513300762070E+03    0.10377E-06   -0.98271E-07  2256   0.327E-03
   1 F= -.51330076E+03 E0= -.51329091E+03  d E =-.196977E-01

Nb2Pt3, as DFT relaxed it:
Immm; a 2.792, b 4.001, c 14.258, α 90.0, β 90.0, γ 90.0
Nb 4i 0.500 0.500 0.893
Pt 4i 0.500 0.500 0.698
Pt 2a 0.000 0.000 0.000
Nb has 12 neighbours at 2.76–3.04 Å; Pt has 12 neighbours at 2.76–2.88 Å.

The relaxation of Nb2Pt3 on the coarser k-mesh, printed by the script:
step   energy/eV  volume/Å³  force/(eV/Å)  pressure/GPa  cycles
   1  -208.68562     80.444        0.2317         -3.05      13
   2  -208.69994     79.484         0.012         0.177      13
   3  -208.70012     79.538        0.0008        -0.036      16
   4  -208.68909     79.538        0.1404         0.089      16
   5  -208.69228     79.633        0.0082          0.08      14

VASP's OSZICAR for Nb2Pt3, on the final 12×9×5 k-mesh:
       N       E                     dE             d eps       ncg     rms          rms(c)
DAV:   1    -0.208918147618E+03   -0.20892E+03   -0.18832E+00 33602   0.120E+01    0.287E+01
DAV:   2    -0.208875266841E+03    0.42881E-01   -0.13287E+00 35157   0.111E+01    0.148E+01
DAV:   3    -0.209054244646E+03   -0.17898E+00   -0.11517E+00 41041   0.111E+01    0.753E+00
DAV:   4    -0.208684154758E+03    0.37009E+00   -0.70487E-01 39400   0.721E+00    0.242E+00
DAV:   5    -0.208699107977E+03   -0.14953E-01   -0.92094E-02 36586   0.173E+00    0.377E+00
DAV:   6    -0.208698988015E+03    0.11996E-03   -0.46097E-03 39420   0.489E-01    0.256E+00
DAV:   7    -0.208698890436E+03    0.97579E-04   -0.51595E-04 38592   0.134E-01    0.195E+00
DAV:   8    -0.208698655615E+03    0.23482E-03   -0.29228E-03 45844   0.436E-01    0.624E-01
DAV:   9    -0.208698557179E+03    0.98436E-04   -0.76873E-04 32883   0.189E-01    0.751E-01
DAV:  10    -0.208698463180E+03    0.93999E-04   -0.19069E-04 41712   0.125E-01    0.112E-01
DAV:  11    -0.208698468650E+03   -0.54707E-05   -0.39165E-05 31509   0.362E-02    0.240E-01
DAV:  12    -0.208698465944E+03    0.27061E-05   -0.39593E-06 26180   0.176E-02    0.121E-01
DAV:  13    -0.208698465952E+03   -0.80618E-08   -0.13716E-06 17782   0.893E-03
   1 F= -.20869847E+03 E0= -.20869229E+03  d E =-.123613E-01

Nb2Pt, as DFT relaxed it:
P42/mnm; a 9.930, b 9.930, c 5.135, α 90.0, β 90.0, γ 90.0
Nb 4f 0.608 0.392 0.500
Nb 8i 0.875 0.462 0.500
Nb 8j 0.822 0.178 0.247
Pt 2b 0.000 0.000 0.500
Pt 8i 0.932 0.736 0.500
Nb has 11 or 14 neighbours at 2.53–3.27 Å; Pt has 12 neighbours at 2.71–3.03 Å.

The relaxation of Nb2Pt on the coarser k-mesh, printed by the script:
step    energy/eV  volume/Å³  force/(eV/Å)  pressure/GPa  cycles
   1  -1045.35799    511.276         0.121        -2.509      19
   2  -1045.41326     505.29         0.037         0.201      18
   3  -1045.41382    505.688        0.0071         -0.04      15
   4  -1045.20177    505.688        0.1014         0.267      17
   5  -1045.20903    506.392        0.0199        -0.032      14
   6  -1045.20906    506.324        0.0024        -0.001      16

VASP's OSZICAR for Nb2Pt, on the final 7×4×4 k-mesh:
       N       E                     dE             d eps       ncg     rms          rms(c)
DAV:   1    -0.105327597341E+04   -0.10533E+04   -0.39201E+01 18752   0.209E+01    0.861E+01
DAV:   2    -0.105738990709E+04   -0.41139E+01   -0.96058E+01 18088   0.302E+01    0.506E+01
DAV:   3    -0.104867274095E+04    0.87172E+01   -0.91776E+01 20344   0.238E+01    0.215E+01
DAV:   4    -0.104620429475E+04    0.24684E+01   -0.32464E+01 19496   0.146E+01    0.105E+01
DAV:   5    -0.104516128044E+04    0.10430E+01   -0.70170E+00 18128   0.825E+00    0.597E+00
DAV:   6    -0.104528910758E+04   -0.12783E+00   -0.84542E-01 17800   0.345E+00    0.613E+00
DAV:   7    -0.104528960843E+04   -0.50085E-03   -0.68344E-02 19608   0.753E-01    0.493E+00
DAV:   8    -0.104529136188E+04   -0.17535E-02   -0.18858E-02 20192   0.461E-01    0.318E+00
DAV:   9    -0.104528432687E+04    0.70350E-02   -0.59489E-02 19408   0.770E-01    0.141E+00
DAV:  10    -0.104528173845E+04    0.25884E-02   -0.20213E-02 18856   0.536E-01    0.141E+00
DAV:  11    -0.104528150876E+04    0.22969E-03   -0.42086E-03 19080   0.233E-01    0.966E-01
DAV:  12    -0.104528154379E+04   -0.35027E-04   -0.56478E-04 17792   0.623E-02    0.843E-01
DAV:  13    -0.104528151911E+04    0.24679E-04   -0.63782E-05 12824   0.330E-02    0.839E-01
DAV:  14    -0.104528148321E+04    0.35896E-04   -0.14459E-03 19864   0.115E-01    0.536E-01
DAV:  15    -0.104528155786E+04   -0.74649E-04   -0.26834E-04 17360   0.495E-02    0.684E-01
DAV:  16    -0.104528145312E+04    0.10474E-03   -0.94303E-05 15296   0.425E-02    0.500E-01
DAV:  17    -0.104528142560E+04    0.27523E-04   -0.15337E-05  7792   0.172E-02    0.406E-01
DAV:  18    -0.104528133931E+04    0.86290E-04   -0.29153E-04 18432   0.530E-02    0.121E-01
DAV:  19    -0.104528132187E+04    0.17440E-04   -0.33893E-05 10584   0.215E-02    0.122E-01
DAV:  20    -0.104528132204E+04   -0.17000E-06   -0.40147E-06  7296   0.113E-02
   1 F= -.10452813E+04 E0= -.10452091E+04  d E =-.144510E+00

Further known sources of error: the mesh of k-points or wave vectors.
